# Excerpts of the magnetic runs: MnV3Pd2F21 (part 4 of 6)

These runs are our DFT code's, and start from VASP's structure. Unless another functional is named they are based on r²SCAN, with a Hubbard U where the polymorph has one.

The nominal charges in MnV3Pd2F21 are Mn +2, V +5, Pd +2 and F -1.

U-ramping in r²SCAN+U, polymorph S160
share of U  E (eV)        gap (eV)
0           -43640.1385   0.165
0.1         -43638.07557  0.368
0.2         -43636.03365  0.422
0.4         -43632.00708  0.586
0.6         -43628.05244  0.725
0.8         -43624.16649  0.913
1           -43620.34785  1.108

The routes to the ground state at that U, polymorph S160. Each is named for its start, which the run is free to leave. The fillings tried have the nominal charge's count of electrons, or one within an electron of it. Where none of them beat the state that the search began with, an element's lowest filling is that state's
route                          E (eV)        gap (eV)  moments (μB)
lowest of all                  -43620.34921  1.118     V -0.74,+0.00,+0.00 Mn +3.21 Pd -0.00,-0.00
each element's lowest filling  -43620.34785  1.111     V +0.78,+0.01,+0.00 Mn +3.21 Pd +0.00,-0.00
Our code's search              -43620.34921  1.118     V -0.74,+0.00,+0.00 Mn +3.21 Pd -0.00,-0.00
U-ramping                      -43620.34785  1.108     V +0.78,+0.01,+0.00 Mn +3.21 Pd -0.00,-0.00

Unlike fillings after relaxation of the cell and atoms in r²SCAN+U+D4, polymorph S160. The spin orders are calculated on filling 1
state      atoms  volume (Å³ an atom)  space group  E (eV)        gap (eV)  moments (μB)
filling 1  27     13.909               P1           -43621.74477  1.34      V +0.79,+0.00,+0.00 Mn +3.25 Pd -0.00,-0.00
filling 2  27     13.704               P1           -43622.9448   2.116     F |m| 0.00 to 0.10 V +0.79,-0.78,+0.01 Mn +3.27 Pd +1.46,+0.69
filling 3  27     13.696               P1           -43622.8585   2.011     V +0.80,+0.79,-0.00 Mn +3.27 Pd -0.66,+1.44

The same in HSE06+D4, polymorph S160
state      E (eV)        gap (eV)  moments (μB)
filling 2  -43561.29931  1.879     F |m| 0.00 to 0.11 V +0.76,-0.74,+0.01 Mn +3.20 Pd +1.45,+0.64
filling 3  -43561.21303  1.862     V +0.76,+0.75,-0.00 Mn +3.20 Pd -0.61,+1.43
filling 1  -43561.34982  1.256     V +0.76,+0.00,+0.00 Mn +3.17 Pd -0.00,-0.00

The primitive cell to which the supercells and wavevectors below refer, and its spins, polymorph S160
a =   4.9180   0.0001   0.0031  (Å; length 4.918)
b =   0.0742   5.3345   0.0066  (Å; length 5.335)
c =  -2.5844   0.5590  14.3137  (Å; length 14.556)
element  fractional position   moment (μB)
V        0.0905 0.4009 0.4811  +0.79
Mn       0.5734 0.9002 0.4745  +3.25


The order that is called the lowest from here on, polymorph S160
uddu in 100/011/002


Our DFT code, HSE06, polymorph S160, the lowest order, run in supercell 100/011/002
Crystal: 54 atoms, lattice volume = 751.100 Å³
Magnetization: 0.0000 μB (237.0000 up, 237.0000 down)
Absolute magnetization: 10.4423 μB (∫|ρ↑−ρ↓|, with the PAW one-centre terms)
E sigma→0 (E₀):  -87117.689689 eV

Our DFT code, HSE06, polymorph S160, a rival (uu in 100/010/001), run in supercell 100/011/002
Crystal: 54 atoms, lattice volume = 751.100 Å³
Magnetization: 10.0000 μB (242.0000 up, 232.0000 down)
Absolute magnetization: 10.5832 μB (∫|ρ↑−ρ↓|, with the PAW one-centre terms)
E sigma→0 (E₀):  -87117.674823 eV

That rival above the lowest order, polymorph S160. It is the closest among the orders that fit one supercell with the lowest, kept their moments before the hybrid and differ from it in the fitted pairs' alignments. The hybrid's difference is rounded to a hundredth of a meV
functional  meV a primitive cell
r²SCAN+U    0.381
HSE06       7.430
other orders that lie below that rival in r²SCAN+U and weren't run in HSE06: 1, the nearest within 0.128 meV of the lowest

No Monte Carlo for polymorph S160, as the fit doesn't determine the couplings: it misses an order that is left out by over two fifths of the rms energy
range of the orders' energies, a spin, over k_B (K): 15.8

The lowest order after its own relaxation in r²SCAN+U+D4, polymorph S160. A supercell has its own k-mesh, so this energy doesn't compare with the primitive cell's
state         atoms  volume (Å³ an atom)  space group  E (eV)        gap (eV)  moments (μB)
lowest order  54     13.886               P1           -87243.49115  1.35      V +0.77,-0.00,-0.00,-0.77,+0.00,+0.00 Mn -3.25,+3.25 Pd +0.00,-0.00,+0.00,+0.00


Our DFT code, the lowest of the runs with spin–orbit coupling, polymorph S160. Fully relativistic potentials give this energy a zero of its own.
  R²SCAN+U gives a shell that isn't half full too little orbital moment, in an f shell by several times, so its orbital and total
  moments here are unreliable
Magnetization: |M| = 0.0000 μB,  M = (+0.0000, -0.0000, -0.0000) μB
E sigma→0 (E₀):  -87202.651401 eV
--- Hubbard shell moments (per corrected site; Tr N in electrons; μ in μ_B) ---
  shell 0 (V): Tr N=2.7444  μ_S=(-0.2768, +0.9724, -0.2140)  μ_L=(+0.0043, -0.0209, +0.0001)  μ=(-0.2725, +0.9515, -0.2139)
  shell 1 (V): Tr N=2.7380  μ_S=(+0.0009, -0.0030, +0.0007)  μ_L=(-0.0000, +0.0001, -0.0001)  μ=(+0.0008, -0.0029, +0.0006)
  shell 2 (V): Tr N=2.7588  μ_S=(+0.0001, -0.0003, +0.0001)  μ_L=(+0.0000, +0.0000, -0.0000)  μ=(+0.0001, -0.0003, +0.0001)
  shell 3 (Mn): Tr N=4.7877  μ_S=(+1.0462, -3.6746, +0.8092)  μ_L=(-0.0060, +0.0198, -0.0053)  μ=(+1.0402, -3.6549, +0.8039)
  shell 4 (Pd): Tr N=8.5085  μ_S=(-0.0000, -0.0000, +0.0000)  μ_L=(-0.0002, +0.0001, +0.0001)  μ=(-0.0002, +0.0001, +0.0001)
  (the other shells' lines are left out)

Our DFT code, high-frequency dielectric tensor by linear response in HSE06, polymorph S160, and the hybrid's share of exact exchange
  2.736    0.058   -0.091
  0.058    2.720    0.006
 -0.092    0.006    2.587
3 / trace = 3 / 8.043 = 0.373


The lowest order's own cell after that relaxation, and its moments over 0.3 μB, polymorph S160
a =  -4.9088  -0.0127   0.0246  (Å; length 4.909)
b =   0.1754  10.6158   0.0043  (Å; length 10.617)
c =  -2.1626   4.7563 -14.2280  (Å; length 15.157)
element  fractional position   moment (μB)
V        0.3937 0.4390 0.5191  +0.73
Mn       0.9039 0.6860 0.5250  -3.18
V        0.3937 0.9390 0.5191  -0.73
Mn       0.9039 0.1860 0.5250  +3.18

Starting structure, polymorph S165, as r²SCAN+rVV10 relaxed it
atoms  volume (Å³ an atom)
27     13.339

Our DFT code, linear response in r²SCAN+U, polymorph S165, in a first state, with U in = Mn 4.0 eV, Pd 4.0 eV, V 4.0 eV, cell repeated 2×1×1
Crystal: 54 atoms, lattice volume = 720.311 Å³
V (atom 21 and its equivalents): n₀ = 2.8161, χ₀ = -0.3043 eV⁻¹, χ = -0.1180 eV⁻¹, U = 5.187 eV
V (atom 22 and its equivalents): n₀ = 2.7941, χ₀ = -0.4982 eV⁻¹, χ = -0.1239 eV⁻¹, U = 6.047 eV
V (atom 23 and its equivalents): n₀ = 2.8159, χ₀ = -0.4627 eV⁻¹, χ = -0.1247 eV⁻¹, U = 5.860 eV
Mn (atom 24 and its equivalents): n₀ = 4.8242, χ₀ = -0.1462 eV⁻¹, χ = -0.0826 eV⁻¹, U = 5.261 eV
Pd (atom 25 and its equivalents): n₀ = 8.5114, χ₀ = -0.1266 eV⁻¹, χ = -0.0890 eV⁻¹, U = 3.329 eV
Pd (atom 26 and its equivalents): n₀ = 8.5009, χ₀ = -0.1457 eV⁻¹, χ = -0.0953 eV⁻¹, U = 3.563 eV

Our DFT code, linear response in r²SCAN+U, polymorph S165, in the lowest state of the search below, with U in = Mn 5.26 eV, Pd 3.45 eV, V 5.7 eV, cell repeated 2×1×1
Crystal: 54 atoms, lattice volume = 720.311 Å³
V (atom 21 and its equivalents): n₀ = 2.7550, χ₀ = -0.2892 eV⁻¹, χ = -0.1157 eV⁻¹, U = 5.182 eV
V (atom 22 and its equivalents): n₀ = 2.7403, χ₀ = -0.4914 eV⁻¹, χ = -0.1234 eV⁻¹, U = 6.046 eV
V (atom 23 and its equivalents): n₀ = 2.7628, χ₀ = -0.4541 eV⁻¹, χ = -0.1242 eV⁻¹, U = 5.847 eV
Mn (atom 24 and its equivalents): n₀ = 4.7983, χ₀ = -0.1375 eV⁻¹, χ = -0.0797 eV⁻¹, U = 5.279 eV
Pd (atom 25 and its equivalents): n₀ = 8.5143, χ₀ = -0.1327 eV⁻¹, χ = -0.0916 eV⁻¹, U = 3.366 eV
Pd (atom 26 and its equivalents): n₀ = 8.5030, χ₀ = -0.1543 eV⁻¹, χ = -0.0983 eV⁻¹, U = 3.615 eV

U by element, polymorph S165. The U used comes from the state before the last search, as the mean over that element's sites, and the last column is how far it moves when recalculated in that search's lowest state
element  U used (eV)  from             change (eV)
Mn       5.26         linear response  0.02
Pd       3.45         linear response  0.04
V        5.7          linear response  -0.01

Occupation-matrix control in r²SCAN+U, polymorph S165, V with 1 electrons on one of the cell's three V ions, over which the whole cell's energy is shared, while the others start as they last ended: 5 of 5 starts converged (the shell has 5 high-spin fillings), and the lowest 5 are listed
start            above lowest (eV an ion)  gap (eV)  moments (μB)
↑ xy, ↓ none     0.0000                    1.15      V |m| 0.00 to 0.78 Mn +3.21 Pd -0.00,-0.00
↑ z2, ↓ none     0.0001                    1.14      V |m| 0.00 to 0.78 Mn +3.21 Pd -0.00,-0.00
↑ xz, ↓ none     0.3982                    1.12      V |m| 0.00 to 0.77 Mn +3.22 Pd -0.00,-0.00
↑ yz, ↓ none     0.4033                    1.12      V |m| 0.00 to 0.77 Mn +3.21 Pd -0.00,-0.00
↑ x2-y2, ↓ none  2.2872                    0.25      V |m| 0.00 to 0.76 Mn +3.25 Pd -0.00,-0.00

Occupation-matrix control in r²SCAN+U, polymorph S165, V with 0 electrons on two of the cell's three V ions, over which the whole cell's energy is shared, while the others start as they last ended: 1 of 1 starts converged (the shell has 1 high-spin filling), and the lowest 1 are listed
start           above lowest (eV an ion)  gap (eV)  moments (μB)
↑ none, ↓ none  0.0000                    1.15      V |m| 0.00 to 0.78 Mn +3.21 Pd -0.00,-0.00

Occupation-matrix control in r²SCAN+U, polymorph S165, Mn with 4 electrons: 9 of 9 starts converged (the shell has 5 high-spin fillings), and the lowest 9 are listed
start                     above lowest (eV an ion)  gap (eV)  moments (μB)
↑ xz yz x2-y2 xy, ↓ none  0.0000                    1.15      V |m| 0.00 to 0.78 Mn +3.22 Pd -0.00,-0.00
↑ z2 yz x2-y2 xy, ↓ none  0.0000                    1.15      V |m| 0.00 to 0.78 Mn +3.21 Pd -0.00,-0.00
↑ z2 xz x2-y2 xy, ↓ none  0.0000                    1.14      V |m| 0.00 to 0.78 Mn +3.21 Pd -0.00,-0.00
↑ z2 xz yz x2-y2, ↓ none  0.0001                    1.15      V |m| 0.00 to 0.78 Mn +3.21 Pd -0.00,-0.00
↑ xz yz xy, ↓ xy          1.5165                    1.14      V |m| 0.00 to 0.76 Mn +1.58 Pd -0.00,-0.00
↑ z2 xz yz xy, ↓ none     1.5457                    0.24      F |m| 0.00 to 0.15 V |m| 0.00 to 0.79 Mn +3.10 Pd -0.00,-0.00
↑ xz yz xy, ↓ yz          2.0454                    1.12      V |m| 0.00 to 0.77 Mn +1.61 Pd -0.00,+0.00
↑ yz xy, ↓ yz xy          3.6682                    1.18      V |m| 0.00 to 0.76 Mn +0.00 Pd -0.00,-0.00
↑ xz yz, ↓ xz yz          5.1265                    0.75      V |m| 0.00 to 0.77 Mn +0.01 Pd -0.00,-0.00

Occupation-matrix control in r²SCAN+U, polymorph S165, Pd with 8 electrons: 12 of 12 starts converged (the shell has 10 high-spin fillings), and the lowest 10 are listed
start                               above lowest (eV an ion)  gap (eV)  moments (μB)
↑ z2 xz yz xy, ↓ z2 xz yz xy        0.0000                    1.15      V |m| 0.00 to 0.78 Mn +3.21 Pd -0.00,-0.00
↑ z2 xz yz x2-y2 xy, ↓ z2 yz x2-y2  0.3032                    0.00      V |m| 0.00 to 0.78 Mn +3.21 Pd +0.02,+1.13
↑ xz yz x2-y2 xy, ↓ xz yz x2-y2 xy  0.3134                    0.00      V |m| 0.00 to 0.78 Mn +3.21 Pd -1.20,-0.05
↑ z2 xz yz x2-y2 xy, ↓ yz x2-y2 xy  0.3151                    0.00      V |m| 0.00 to 0.78 Mn +3.21 Pd +1.20,+0.05
↑ z2 xz yz x2-y2 xy, ↓ z2 xz x2-y2  0.5078                    0.00      V |m| 0.01 to 0.78 Mn +3.21 Pd +1.20,+1.12
↑ z2 xz yz x2-y2 xy, ↓ xz yz x2-y2  0.5079                    0.00      V |m| 0.01 to 0.78 Mn +3.21 Pd +1.20,+1.12
↑ z2 xz yz x2-y2 xy, ↓ xz x2-y2 xy  0.5079                    0.00      V |m| 0.01 to 0.78 Mn +3.21 Pd +1.20,+1.12
↑ z2 xz yz x2-y2 xy, ↓ z2 xz yz     0.5155                    0.02      V |m| 0.01 to 0.78 Mn +3.21 Pd +1.20,+1.20
↑ z2 xz yz x2-y2 xy, ↓ xz yz xy     0.5156                    0.02      V |m| 0.01 to 0.78 Mn +3.21 Pd +1.20,+1.20
↑ z2 xz yz x2-y2 xy, ↓ z2 x2-y2 xy  0.8807                    0.02      F |m| 0.00 to 0.11 V |m| 0.00 to 0.78 Mn +3.21 Pd +1.25,+1.26

U-ramping in r²SCAN+U, polymorph S165
share of U  E (eV)        gap (eV)
0           -43640.14402  0.23
0.1         -43638.08284  0.43
0.2         -43636.04272  0.487
0.4         -43632.01999  0.606
0.6         -43628.06879  0.764
0.8         -43624.18602  0.951
1           -43620.37017  1.146

The routes to the ground state at that U, polymorph S165. Each is named for its start, which the run is free to leave. The fillings tried have the nominal charge's count of electrons, or one within an electron of it. Where none of them beat the state that the search began with, an element's lowest filling is that state's
route                          E (eV)        gap (eV)  moments (μB)
lowest of all                  -43620.3707   1.153     V -0.74,+0.00,+0.00 Mn +3.21 Pd -0.00,-0.00
each element's lowest filling  -43620.37018  1.145     V +0.78,+0.01,+0.00 Mn +3.21 Pd -0.00,-0.00
Our code's search              -43620.3707   1.153     V -0.74,+0.00,+0.00 Mn +3.21 Pd -0.00,-0.00
U-ramping                      -43620.37017  1.146     V +0.78,+0.01,+0.00 Mn +3.21 Pd -0.00,-0.00

Unlike fillings after relaxation of the cell and atoms in r²SCAN+U+D4, polymorph S165. The spin orders are calculated on filling 1
state      atoms  volume (Å³ an atom)  space group  E (eV)        gap (eV)  moments (μB)
filling 1  27     13.876               P1           -43621.75472  1.361     V +0.79,+0.00,+0.00 Mn +3.25 Pd -0.00,-0.00
filling 2  27     13.644               P1           -43622.96374  2.098     F |m| 0.00 to 0.10 V +0.79,-0.78,+0.02 Mn +3.27 Pd +1.45,+0.69

The same in HSE06+D4, polymorph S165
state      E (eV)        gap (eV)  moments (μB)
filling 2  -43561.32336  1.857     F |m| 0.00 to 0.11 V +0.76,-0.74,+0.01 Mn +3.20 Pd +1.44,+0.64
filling 1  -43561.35932  1.28      V +0.76,+0.00,+0.00 Mn +3.18 Pd -0.00,-0.00

The primitive cell to which the supercells and wavevectors below refer, and its spins, polymorph S165
a =   4.9267  -0.0004  -0.0060  (Å; length 4.927)
b =  -0.0855   5.3272  -0.0103  (Å; length 5.328)
c =  -0.6896  -2.0927  14.2800  (Å; length 14.449)
element  fractional position   moment (μB)
V        0.2573 0.0976 0.5179  +0.79
Mn       0.7720 0.5991 0.5268  +3.25


The order that is called the lowest from here on, polymorph S165
uddu in 100/011/002


Our DFT code, HSE06, polymorph S165, the lowest order, run in supercell 100/011/002
Crystal: 54 atoms, lattice volume = 749.313 Å³
Magnetization: 0.0000 μB (237.0000 up, 237.0000 down)
Absolute magnetization: 10.4466 μB (∫|ρ↑−ρ↓|, with the PAW one-centre terms)
E sigma→0 (E₀):  -87117.700246 eV

Our DFT code, HSE06, polymorph S165, a rival (uu in 100/010/001), run in supercell 100/011/002
Crystal: 54 atoms, lattice volume = 749.313 Å³
Magnetization: 10.0000 μB (242.0000 up, 232.0000 down)
Absolute magnetization: 10.5865 μB (∫|ρ↑−ρ↓|, with the PAW one-centre terms)
E sigma→0 (E₀):  -87117.686030 eV

That rival above the lowest order, polymorph S165. It is the closest among the orders that fit one supercell with the lowest, kept their moments before the hybrid and differ from it in the fitted pairs' alignments. The hybrid's difference is rounded to a hundredth of a meV
functional  meV a primitive cell
r²SCAN+U    0.080
HSE06       7.110
other orders that lie below that rival in r²SCAN+U and weren't run in HSE06: 1, the nearest within 0.026 meV of the lowest

No Monte Carlo for polymorph S165, as the fit doesn't determine the couplings: it misses an order that is left out by over two fifths of the rms energy
range of the orders' energies, a spin, over k_B (K): 15

The lowest order after its own relaxation in r²SCAN+U+D4, polymorph S165. A supercell has its own k-mesh, so this energy doesn't compare with the primitive cell's
state         atoms  volume (Å³ an atom)  space group  E (eV)        gap (eV)  moments (μB)
lowest order  54     13.859               P1           -87243.51062  1.373     V +0.77,-0.00,-0.00,-0.77,+0.00,+0.00 Mn -3.25,+3.25 Pd +0.00,-0.00,+0.00,-0.00


Our DFT code, the lowest of the runs with spin–orbit coupling, polymorph S165. Fully relativistic potentials give this energy a zero of its own.
  R²SCAN+U gives a shell that isn't half full too little orbital moment, in an f shell by several times, so its orbital and total
  moments here are unreliable
Magnetization: |M| = 0.0000 μB,  M = (+0.0000, +0.0000, -0.0000) μB
E sigma→0 (E₀):  -87202.667043 eV
--- Hubbard shell moments (per corrected site; Tr N in electrons; μ in μ_B) ---
  shell 0 (V): Tr N=2.7445  μ_S=(+0.2007, +0.9957, +0.1930)  μ_L=(-0.0026, -0.0210, +0.0005)  μ=(+0.1981, +0.9747, +0.1935)
  shell 1 (V): Tr N=2.7376  μ_S=(-0.0006, -0.0031, -0.0006)  μ_L=(-0.0000, +0.0001, +0.0001)  μ=(-0.0006, -0.0031, -0.0006)
  shell 2 (V): Tr N=2.7582  μ_S=(-0.0001, -0.0003, -0.0001)  μ_L=(+0.0000, +0.0000, +0.0000)  μ=(-0.0000, -0.0003, -0.0000)
  shell 3 (Mn): Tr N=4.7897  μ_S=(-0.7591, -3.7645, -0.7302)  μ_L=(+0.0043, +0.0198, +0.0046)  μ=(-0.7548, -3.7447, -0.7256)
  shell 4 (Pd): Tr N=8.5084  μ_S=(+0.0000, +0.0001, +0.0000)  μ_L=(+0.0001, +0.0001, +0.0001)  μ=(+0.0001, +0.0002, +0.0001)
  (the other shells' lines are left out)

Our DFT code, high-frequency dielectric tensor by linear response in HSE06, polymorph S165, and the hybrid's share of exact exchange
  2.745   -0.067    0.068
 -0.067    2.722   -0.030
  0.068   -0.030    2.592
3 / trace = 3 / 8.059 = 0.372


The lowest order's own cell after that relaxation, and its moments over 0.3 μB, polymorph S165
a =  -4.9175   0.0127  -0.0321  (Å; length 4.918)
b =  -0.1975  10.6004  -0.0022  (Å; length 10.602)
c =   0.6717  -3.2462 -14.1900  (Å; length 14.572)
element  fractional position   moment (μB)
V        0.7380 0.7874 0.4820  +0.73
Mn       0.2243 0.0343 0.4741  -3.18
V        0.7380 0.2874 0.4820  -0.73
Mn       0.2243 0.5343 0.4741  +3.18

Starting structure, polymorph S168, as r²SCAN+rVV10 relaxed it
atoms  volume (Å³ an atom)
54     14.550

Our DFT code, linear response in r²SCAN+U, polymorph S168, in a first state, with U in = Mn 4.0 eV, Pd 4.0 eV, V 4.0 eV, cell repeated 1×1×1
Crystal: 54 atoms, lattice volume = 785.712 Å³
V (atom 42 and its equivalents): n₀ = 2.7880, χ₀ = -0.4661 eV⁻¹, χ = -0.1240 eV⁻¹, U = 5.917 eV
V (atom 44 and its equivalents): n₀ = 2.7947, χ₀ = -0.4610 eV⁻¹, χ = -0.1237 eV⁻¹, U = 5.915 eV
V (atom 46 and its equivalents): n₀ = 2.8330, χ₀ = -0.3098 eV⁻¹, χ = -0.1183 eV⁻¹, U = 5.226 eV
V (atom 47 and its equivalents): n₀ = 2.8321, χ₀ = -0.3109 eV⁻¹, χ = -0.1191 eV⁻¹, U = 5.177 eV
Mn (atom 48 and its equivalents): n₀ = 4.7903, χ₀ = -0.1495 eV⁻¹, χ = -0.0855 eV⁻¹, U = 4.992 eV
Mn (atom 49 and its equivalents): n₀ = 4.7848, χ₀ = -0.1441 eV⁻¹, χ = -0.0842 eV⁻¹, U = 4.925 eV
Pd (atom 50 and its equivalents): n₀ = 8.5104, χ₀ = -0.1192 eV⁻¹, χ = -0.0862 eV⁻¹, U = 3.196 eV
Pd (atom 51 and its equivalents): n₀ = 8.4999, χ₀ = -0.1088 eV⁻¹, χ = -0.0824 eV⁻¹, U = 2.946 eV
(the other sites' lines are left out, though they count in each element's mean)

Our DFT code, linear response in r²SCAN+U, polymorph S168, in the lowest state of the search below, with U in = Mn 4.96 eV, Pd 3.07 eV, V 5.68 eV, cell repeated 1×1×1
Crystal: 54 atoms, lattice volume = 785.712 Å³
V (atom 42 and its equivalents): n₀ = 2.7335, χ₀ = -0.4549 eV⁻¹, χ = -0.1234 eV⁻¹, U = 5.902 eV
V (atom 44 and its equivalents): n₀ = 2.7407, χ₀ = -0.4501 eV⁻¹, χ = -0.1231 eV⁻¹, U = 5.904 eV
V (atom 46 and its equivalents): n₀ = 2.7741, χ₀ = -0.2961 eV⁻¹, χ = -0.1163 eV⁻¹, U = 5.223 eV
V (atom 47 and its equivalents): n₀ = 2.7732, χ₀ = -0.2975 eV⁻¹, χ = -0.1171 eV⁻¹, U = 5.177 eV
Mn (atom 48 and its equivalents): n₀ = 4.7734, χ₀ = -0.1450 eV⁻¹, χ = -0.0836 eV⁻¹, U = 5.054 eV
Mn (atom 49 and its equivalents): n₀ = 4.7658, χ₀ = -0.1391 eV⁻¹, χ = -0.0822 eV⁻¹, U = 4.973 eV
Pd (atom 50 and its equivalents): n₀ = 8.5150, χ₀ = -0.1279 eV⁻¹, χ = -0.0902 eV⁻¹, U = 3.229 eV
Pd (atom 51 and its equivalents): n₀ = 8.5038, χ₀ = -0.1136 eV⁻¹, χ = -0.0851 eV⁻¹, U = 2.945 eV
(the other sites' lines are left out, though they count in each element's mean)

U by element, polymorph S168. The U used comes from the state before the last search, as the mean over that element's sites, and the last column is how far it moves when recalculated in that search's lowest state
element  U used (eV)  from             change (eV)
Mn       4.96         linear response  0.05
Pd       3.07         linear response  0.01
V        5.68         linear response  -0.01

Occupation-matrix control in r²SCAN+U, polymorph S168, V with 0 electrons on four of the cell's six V ions, over which the whole cell's energy is shared, while the others start as they last ended: 1 of 1 starts converged (the shell has 1 high-spin filling), and the lowest 1 are listed
start           above lowest (eV an ion)  gap (eV)  moments (μB)
↑ none, ↓ none  0.0000                    1.65      V |m| 0.01 to 0.80 Mn +3.37,+3.35 Pd |m| 0.00 to 0.00

Occupation-matrix control in r²SCAN+U, polymorph S168, V with 1 electrons on two of the cell's six V ions, over which the whole cell's energy is shared, while the others start as they last ended: 5 of 5 starts converged (the shell has 5 high-spin fillings), and the lowest 5 are listed
start            above lowest (eV an ion)  gap (eV)  moments (μB)
↑ z2, ↓ none     0.0000                    1.65      V |m| 0.01 to 0.80 Mn +3.37,+3.35 Pd |m| 0.00 to 0.00
↑ xy, ↓ none     0.0001                    1.65      V |m| 0.01 to 0.80 Mn +3.37,+3.35 Pd |m| 0.00 to 0.00
↑ xz, ↓ none     0.6982                    1.66      V |m| 0.01 to 0.77 Mn +3.37,+3.35 Pd |m| 0.00 to 0.01
↑ yz, ↓ none     0.7353                    1.50      V |m| 0.01 to 0.77 Mn +3.37,+3.35 Pd |m| 0.00 to 0.00
↑ x2-y2, ↓ none  1.8709                    1.12      V |m| 0.01 to 0.76 Mn +3.37,+3.41 Pd |m| 0.00 to 0.04

Occupation-matrix control in r²SCAN+U, polymorph S168, Mn with 4 electrons: 9 of 9 starts converged (the shell has 5 high-spin fillings), and the lowest 9 are listed
start                     above lowest (eV an ion)  gap (eV)  moments (μB)
↑ z2 xz yz xy, ↓ none     0.0000                    1.65      V |m| 0.01 to 0.80 Mn +3.37,+3.35 Pd |m| 0.00 to 0.00
↑ z2 xz yz x2-y2, ↓ none  0.0000                    1.65      V |m| 0.01 to 0.80 Mn +3.37,+3.35 Pd |m| 0.00 to 0.00
↑ z2 xz x2-y2 xy, ↓ none  0.0001                    1.65      V |m| 0.01 to 0.80 Mn +3.37,+3.35 Pd |m| 0.00 to 0.00
↑ z2 yz x2-y2 xy, ↓ none  0.0001                    1.65      V |m| 0.01 to 0.80 Mn +3.37,+3.35 Pd |m| 0.00 to 0.00
↑ xz yz x2-y2 xy, ↓ none  1.0418                    0.51      V |m| 0.00 to 0.80 Mn +3.34,+3.32 Pd |m| 0.00 to 0.03
↑ xz yz xy, ↓ yz          1.2087                    2.21      V |m| 0.00 to 0.79 Mn +1.67,+1.66 Pd |m| 0.00 to 0.01
↑ xz yz xy, ↓ xz          1.5163                    2.12      V |m| 0.00 to 0.79 Mn +1.68,+1.67 Pd |m| 0.00 to 0.01
↑ xz xy, ↓ xz xy          1.6356                    2.17      V |m| 0.00 to 0.79 Mn +0.01,+0.00 Pd |m| 0.00 to 0.01
↑ xz yz, ↓ xz yz          1.6375                    2.16      V |m| 0.00 to 0.79 Mn +0.01,-0.00 Pd |m| 0.00 to 0.01

Occupation-matrix control in r²SCAN+U, polymorph S168, Pd with 8 electrons: 12 of 12 starts converged (the shell has 10 high-spin fillings), and the lowest 10 are listed
start                               above lowest (eV an ion)  gap (eV)  moments (μB)
↑ z2 xz yz x2-y2 xy, ↓ xz yz x2-y2  0.0000                    1.65      V |m| 0.01 to 0.80 Mn +3.37,+3.35 Pd |m| 0.00 to 0.00
↑ z2 xz yz x2-y2 xy, ↓ z2 xz x2-y2  0.0000                    1.65      V |m| 0.01 to 0.80 Mn +3.37,+3.35 Pd |m| 0.00 to 0.00
↑ z2 xz yz x2-y2 xy, ↓ z2 yz x2-y2  0.0000                    1.66      V |m| 0.01 to 0.80 Mn +3.37,+3.35 Pd |m| 0.00 to 0.00
↑ z2 xz yz x2-y2 xy, ↓ z2 x2-y2 xy  0.0000                    1.65      V |m| 0.01 to 0.80 Mn +3.37,+3.35 Pd |m| 0.00 to 0.00
↑ z2 xz yz xy, ↓ z2 xz yz xy        0.0000                    1.65      V |m| 0.01 to 0.80 Mn +3.37,+3.35 Pd |m| 0.00 to 0.00
↑ xz yz x2-y2 xy, ↓ xz yz x2-y2 xy  0.0000                    1.65      V |m| 0.01 to 0.80 Mn +3.37,+3.35 Pd |m| 0.00 to 0.00
↑ z2 xz yz x2-y2 xy, ↓ z2 yz xy     0.4259                    0.56      V |m| 0.01 to 0.82 Mn +3.44,+3.35 Pd |m| 0.00 to 1.31
↑ z2 xz yz x2-y2 xy, ↓ z2 xz yz     0.6219                    0.67      V |m| 0.01 to 0.82 Mn +3.44,+3.35 Pd |m| 0.03 to 1.31
↑ z2 xz yz x2-y2 xy, ↓ yz x2-y2 xy  0.6220                    0.67      V |m| 0.01 to 0.82 Mn +3.44,+3.35 Pd |m| 0.03 to 1.31
↑ z2 xz yz x2-y2 xy, ↓ xz x2-y2 xy  0.6485                    0.02      F |m| 0.00 to 0.11 V |m| 0.01 to 0.81 Mn +3.42,+3.44 Pd |m| 0.01 to 1.30

U-ramping in r²SCAN+U, polymorph S168
share of U  E (eV)        gap (eV)
0           -87280.20092  0.604
0.1         -87276.20574  0.738
0.2         -87272.2526   0.849
0.4         -87264.4534   1.052
0.6         -87256.783    1.254
0.8         -87249.23478  1.455
1           -87241.80733  1.649

The routes to the ground state at that U, polymorph S168. Each is named for its start, which the run is free to leave. The fillings tried have the nominal charge's count of electrons, or one within an electron of it. Where none of them beat the state that the search began with, an element's lowest filling is that state's
route                          E (eV)        gap (eV)  moments (μB)
lowest of all                  -87241.80959  1.642     V +0.01,+0.01,+0.01,+0.01,-0.78,-0.79 Mn +3.37,+3.34 Pd +0.00,+0.00,-0.00,-0.00
each element's lowest filling  -87241.80732  1.654     V +0.01,+0.01,+0.01,+0.01,+0.80,+0.79 Mn +3.37,+3.35 Pd -0.00,+0.00,+0.00,+0.00
Our code's search              -87241.80959  1.642     V +0.01,+0.01,+0.01,+0.01,-0.78,-0.79 Mn +3.37,+3.34 Pd +0.00,+0.00,-0.00,-0.00
U-ramping                      -87241.80733  1.649     V +0.01,+0.01,+0.01,+0.01,+0.80,+0.79 Mn +3.37,+3.35 Pd -0.00,+0.00,+0.00,+0.00

Unlike fillings after relaxation of the cell and atoms in r²SCAN+U+D4, polymorph S168. The spin orders are calculated on filling 1
state      atoms  volume (Å³ an atom)  space group  E (eV)        gap (eV)  moments (μB)
filling 1  54     15.112               P-1          -87244.30424  1.505     V +0.01,+0.01,+0.01,+0.01,+0.81,+0.80 Mn +3.41,+3.38 Pd -0.00,+0.00,+0.00,+0.00
filling 2  54     14.824               P-1          -87244.63382  1.122     V +0.03,+0.03,+0.02,+0.02,+0.81,+0.82 Mn +3.41,+3.41 Pd +0.03,+1.44,+1.46,+1.42
filling 3  54     15.014               P-1          -87241.95399  2.138     V -0.00,-0.00,+0.00,+0.00,+0.80,+0.80 Mn +1.67,+1.66 Pd +0.00,-0.01,+0.01,+0.00

The same in HSE06+D4, polymorph S168
state      E (eV)        gap (eV)  moments (μB)
filling 2  -87122.09903  1.333     V +0.02,+0.02,+0.02,+0.02,+0.78,+0.78 Mn +3.32,+3.32 Pd +0.03,+1.44,+1.46,+1.41
filling 1  -87122.98134  2.113     V +0.01,+0.01,+0.00,+0.00,+0.77,+0.76 Mn +3.33,+3.31 Pd -0.00,+0.00,+0.00,+0.00
filling 3  -87120.79918  2.031     V -0.00,-0.00,+0.00,+0.00,+0.77,+0.76 Mn +1.67,+1.67 Pd +0.00,-0.01,+0.01,+0.00

The primitive cell to which the supercells and wavevectors below refer, and its spins, polymorph S168
a =   7.1401  -0.0010   0.0109  (Å; length 7.140)
b =   0.0890   7.1917   0.0220  (Å; length 7.192)
c =   2.7705   1.8252  15.9018  (Å; length 16.244)
element  fractional position   moment (μB)
V        0.5005 0.5001 0.9998  +0.81
V        0.5006 0.5007 0.4999  +0.80
Mn       0.0004 0.0006 0.5000  +3.41
Mn       0.0005 0.5000 0.9999  +3.38

Collinear spin orders in r²SCAN+U, polymorph S168: the lowest 14 of 30, each against parallel spins in its own supercell (rows of the matrix on the primitive cell)
supercell    spins     above parallel (meV a primitive cell)  gap (eV)
100/010/001  uddd      -1.932                                 1.50
100/010/001  uuud      -1.917                                 1.50
100/010/001  uudd      -1.546                                 1.50
100/010/001  udud      -1.510                                 1.50
200/010/001  uduuduuu  -0.734                                 1.50
200/010/001  ududduud  -0.662                                 1.51
200/010/001  uuudddud  -0.662                                 1.51
100/011/002  uuuudduu  -0.324                                 1.50
101/011/002  uuudddud  -0.211                                 1.51
100/010/001  uddu      0.053                                  1.51
100/010/001  uduu      0.399                                  1.50
100/010/001  uudu      0.412                                  1.50
200/010/001  uuuduudu  2.429                                  1.55
200/010/001  udududdu  2.461                                  1.55

The order that is called the lowest from here on, polymorph S168
uddd in 100/010/001

Heisenberg fit, E = −Σ J s·s′ over pairs of unit spins within 8.75 Å, polymorph S168: 30 orders, rms energy 4.181 meV, rms miss of an order that is left out 0.047 meV
pair   distance (Å)  pairs a cell  J (meV)         error (meV)
Mn–Mn  7.14–7.14     2             0.812           0.005
Mn–Mn  7.19–7.19     2             1.029           0.005
Mn–Mn  8.49–8.49     2             0.003           0.004
Mn–V   3.57–3.57     2             -0.488          0.005
Mn–V   5.04–5.04     2             0.081           0.005
Mn–V   5.10–5.10     2             0.016           0.005
Mn–V   7.99–7.99     2             0.002           0.110
Mn–V   8.07–8.07     2             not determined
Mn–V   8.29–8.29     2             -0.003          0.005
Mn–V   8.67–8.67     2             -0.001          0.005
V–V    7.14–7.14     2             0.021           0.005
V–V    7.19–7.19     2             0.115           0.006
V–V    8.12–8.12     2             0.003           0.005

Our DFT code, HSE06, polymorph S168, the lowest order, run in supercell 100/010/001
Crystal: 54 atoms, lattice volume = 816.048 Å³
Magnetization: -8.0000 μB (233.0000 up, 241.0000 down)
Absolute magnetization: 10.8445 μB (∫|ρ↑−ρ↓|, with the PAW one-centre terms)
E sigma→0 (E₀):  -87118.368671 eV

Our DFT code, HSE06, polymorph S168, a rival (uuud in 100/010/001), run in supercell 100/010/001
Crystal: 54 atoms, lattice volume = 816.048 Å³
Magnetization: 2.0000 μB (238.0000 up, 236.0000 down)
Absolute magnetization: 10.8446 μB (∫|ρ↑−ρ↓|, with the PAW one-centre terms)
E sigma→0 (E₀):  -87118.368664 eV

That rival above the lowest order, polymorph S168. It is the closest among the orders that fit one supercell with the lowest, kept their moments before the hybrid and differ from it in the fitted pairs' alignments. The hybrid's difference is rounded to a hundredth of a meV
functional  meV a primitive cell
r²SCAN+U    0.015
HSE06       0.010

Classical Monte Carlo on the fitted couplings, without anisotropy, polymorph S168. Those that aren't determined keep the damped fit's own values. The order parameter m is the root of the spins' share in their strongest wavevector, and the other columns are the largest cell's. χ is from the net moment's mean square with nothing subtracted, so in a cell with a net moment it grows with the cell
T (K)  m, 288 spins  m, 1024 spins  m, 3456 spins  C (k_B a spin)  χ (μB/T a spin)  net moment / saturation  wavevector
0.907  0.714         0.646          0.551          1.02            69.6             0.126                    0 0 0.333
1.2    0.713         0.618          0.572          1.00            124              0.205                    0 0 0.333
1.6    0.706         0.608          0.549          1.17            134              0.244                    0 0 0.167
2      0.658         0.603          0.521          1.04            211              0.349                    0 0 0.167
2.62   0.643         0.546          0.488          0.84            91.5             0.259                    0 0 0.167
3.48   0.584         0.501          0.454          0.87            60.2             0.229                    0 0 0.333
4.62   0.552         0.484          0.405          0.80            44.9             0.234                    0 0 0.167
5.71   0.510         0.466          0.358          0.79            17.4             0.162                    0 0 0.333
7.58   0.441         0.371          0.276          0.95            7.56             0.120                    0 0 0.167
10     0.332         0.242          0.147          0.76            1.71             0.065                    0 0 0.167
12.4   0.267         0.173          0.106          0.41            0.61             0.043                    0 0 0.333

Peaks in that Monte Carlo, polymorph S168
spins  peak of m's variance (K)  maximum of smoothed C (K)  its height (k_B a spin)
288    0.56                      1.39                       1.10
1024   0.99                      0.907                      1.15
3456   2.88                      1.72                       1.17
peak of m's variance for 8 sets of couplings drawn from the fit's errors, each cooled through half as many temperatures, 288 spins (K): 0.5, 0.53, 0.74, 2.01, 0.51, 0.57, 2.04, 1.9
their standard deviation (K): 0.74
m at the lowest temperature (0.362 K), from the smallest cell to the largest: 0.875, 0.850, 0.692
the largest cell's strongest wavevector at the 31 temperatures below the peak: 0 0 0.167 at 15; 0 0 0.333 at 9; 0 0 0 at 7
its highest m there: 0.856
m stays large well above the peak of its variance, so that peak may lie below the temperature at which the order is lost
changes of that wavevector where m > 0.7: 0.45–0.68 K, [0.0, 0.0, 0.0] to [0.0, 0.0, 0.167]

The lowest order after its own relaxation in r²SCAN+U+D4, polymorph S168
state         atoms  volume (Å³ an atom)  space group  E (eV)        gap (eV)  moments (μB)
lowest order  54     15.112               P-1          -87244.30611  1.495     V -0.01,-0.01,-0.01,-0.01,+0.79,-0.80 Mn -3.41,-3.38 Pd -0.00,-0.00,-0.00,+0.00
